# Optical properties: Mg5Zn4O2F14, polymorph S87

The nominal charges in Mg5Zn4O2F14 are Mg +2, Zn +2, O -2 and F -1.

Optical properties of Mg5Zn4O2F14 in polymorph S87
Structure: S87 (Cm), 50 atoms
Method: independent electrons in r²SCAN+rVV10, shifted by 1.42 eV to HSE06's gap
Left out: excitons, local fields (not in the ±; a field response has them), transitions that need a phonon, spin–orbit coupling in the spectrum, bands over 26 eV up
Not converged: absorption just above the edge, and so its onset and a film's efficiency


VASP, diagonal of the static dielectric tensor before the shift (principal values and birefringence use the whole tensor)
     E(ev)        X           Y           Z
    0.000000    2.246896    2.204074    2.180565

VASP, HSE06's levels at the band edges (eV)
 k-point     1 :       0.0000    0.0000    0.0000
  band No.  band energies     occupation
    167       0.3353      2.00000
    168       0.8712      2.00000
    169       4.7505      0.00000
    170       6.7832      0.00000

Direct transitions in r²SCAN+rVV10, with oscillator strengths f along x, y, z
lowest: 2.464 eV at Γ, (O p 62% and Zn d 33%) → (Zn s 54%, O s 19% and F p 11%), f = 0.9562, 0.0000, 0.0000

First and highest prominent peaks of the mean ε₂ below 14 eV
4.22 eV: 0.28, O p → Zn s 29% and Zn d → Zn s 16%
4.92 eV: 0.36, O p → Zn s 24% and Zn d → Zn s 16%
5.92 eV: 0.34, O p → Zn s 22% and Zn d → Zn s 14%

Colour of daylight after 10 µm (CIELAB)
after the shift: L* 100, a* 0, b* 0
with no shift: L* 99, a* -26, b* 87

Values (± is the change between k-meshes, and at least the last digit)
Gap in r²SCAN+rVV10 (eV): 2.46
Gap in HSE06 (eV): 3.88 ± 0.01
Least direct gap after the shift (eV): 3.88 ± 0.01
Mean electronic permittivity after the shift: 2.07 ± 0.01
Most that the missing bands could add to it, by the sum rule: 0.79
Mean permittivity with no shift: 2.21
Mean index at 589 nm: 1.454 ± 0.001
Birefringence at 589 nm without local fields: 0.021 ± 0.002
Abbe number: 44 ± 2
Energy at which absorption first reaches 1 per µm (eV): 4.08 ± 0.25
Absorption 0.5 eV above the least direct gap (1/µm): 0.5 ± 3.3
Exciton's radius in the hydrogen model (Å): 2.7 (under the model's least radius, 8; binding: no value)
Ideal solar efficiency of a 500 nm film (%): 0.0 ± 0.1
Solar limit of a perfect absorber with the same gap (%): 0.1 ± 0.1



Wall time and hardware
Rough PBE steps, only to start the orbitals (for the spectrum), in VASP at 600 eV, 50 atoms of S87 (Cm), 8 k-points, 216 bands: 253 s on 16 CPU cores (AMD EPYC)
r²SCAN+rVV10, self-consistent (for the spectrum), in VASP at 600 eV, 50 atoms of S87 (Cm), 8 k-points, 216 bands: 370 s on 16 CPU cores (AMD EPYC)
r²SCAN+rVV10, dielectric function at the held density (for the spectrum), in VASP at 600 eV, 50 atoms of S87 (Cm), 7 k-points, 336 bands: 311 s on 16 CPU cores (AMD EPYC)
r²SCAN+rVV10, dielectric function at the held density (for the spectrum), in VASP at 600 eV, 50 atoms of S87 (Cm), 27 k-points, 336 bands: 1091 s on 16 CPU cores (AMD EPYC)
r²SCAN+rVV10, dipoles at single k-points at the held density (for the spectrum), in VASP at 600 eV, 50 atoms of S87 (Cm), 2 k-points, 224 bands: 108 s on 16 CPU cores (AMD EPYC)
Rough PBE steps, only to start the orbitals (for HSE06's gap), in VASP at 500 eV, 50 atoms of S87 (Cm), 6 k-points, 213 bands: 199 s on 16 CPU cores (AMD EPYC)
r²SCAN, self-consistent (for HSE06's gap), in VASP at 500 eV, 50 atoms of S87 (Cm), 6 k-points, 213 bands: 207 s on 16 CPU cores (AMD EPYC)
r²SCAN, continued with the band edges' points (for HSE06's gap), in VASP at 500 eV, 50 atoms of S87 (Cm), 6 k-points, 214 bands: 223 s on 16 CPU cores (AMD EPYC)
HSE06, self-consistent from converged r²SCAN orbitals (for HSE06's gap), in VASP at 500 eV, 50 atoms of S87 (Cm), 6 k-points, 176 bands: 3180 s on 16 CPU cores (AMD EPYC)
Rough PBE steps, only to start the orbitals (for the error bar of HSE06's gap), in VASP at 500 eV, 50 atoms of S87 (Cm), 6 k-points, 213 bands: 130 s on 16 CPU cores (AMD EPYC)
r²SCAN, self-consistent (for the error bar of HSE06's gap), in VASP at 500 eV, 50 atoms of S87 (Cm), 6 k-points, 213 bands: 144 s on 16 CPU cores (AMD EPYC)
r²SCAN, continued with the band edges' points (for the error bar of HSE06's gap), in VASP at 500 eV, 50 atoms of S87 (Cm), 6 k-points, 214 bands: 149 s on 16 CPU cores (AMD EPYC)
HSE06, self-consistent from converged r²SCAN orbitals (for the error bar of HSE06's gap), in VASP at 500 eV, 50 atoms of S87 (Cm), 6 k-points, 176 bands: 2230 s on 16 CPU cores (AMD EPYC)

Further known sources of error: the limited number of empty bands.
